# A search for the whole electrode reaction for S10: BeCr2Pt2F12

Its self-consistent runs, the preliminary ones and those for corrections included. Energies and band edges depend on the cutoff and k-points, and different programs and functionals share no zero
| Program | Functional | Cutoff (eV) | Cell | Å³/atom | k-points | Energy (eV) | Pressure (GPa) | Largest force (eV/Å) |
| --- | --- | --- | --- | --- | --- | --- | --- | --- |
| VASP | r2scan+rvv10 (spin) | 500 | Be3F6 | 10.979 | 13 | −61.48928 |  | 0.0410 |
| VASP | r2scan+rvv10 | 600 | Be3F6 | 10.496 | 7 | −61.50010 | 0.068 | 0.0113 |
| VASP | r2scan+rvv10 | 600 | Be3F6 | 10.496 | 38 | −61.50019 | 0.062 | 0.0113 |
| VASP | r2scan+rvv10 (spin) | 500 | Cr2F6 | 11.575 | 13 | −74.85068 |  | 0.0177 |
| VASP | r2scan+rvv10 (spin) | 600 | Cr2F6 | 11.191 | 10 | −74.88554 | 0.050 | 0.0009 |
| VASP | r2scan+rvv10 | 500 | Cr2F6 | 11.191 | 13 | −69.35728 |  | 0.3524 |
| VASP | r2scan+rvv10 (spin) | 500 | Cr2F6 | 11.191 | 13 | −74.86256 |  | 0.0130 |
| VASP | r2scan+rvv10 (spin) | 500 | Cr2F6 | 11.191 | 13 | −74.87899 |  | 0.0299 |
| VASP | r2scan+rvv10 (spin) | 500 | Cr4F12 | 11.191 | 16 | −149.72377 |  | 0.0511 |
| VASP | r2scan+rvv10 (spin) | 500 | Cr4F12 | 11.191 | 8 | −149.74212 |  | 0.0529 |
| VASP | r2scan+rvv10 (spin) | 600 | Cr2F6 | 11.191 | 32 | −74.90260 | −0.346 | 0.0463 |
| VASP | r2scan+rvv10 (spin) | 500 | Pt2F8 | 13.053 | 12 | −139.07208 |  | 0.0922 |
| VASP | r2scan+rvv10 | 600 | Pt2F8 | 12.282 | 8 | −139.10677 | −0.034 | 0.0089 |
| VASP | r2scan+rvv10 | 600 | Pt2F8 | 12.282 | 42 | −139.10974 | 0.135 | 0.0138 |
| VASP | r2scan+rvv10 (spin) | 500 | Cr1Pt1 | 14.829 | 24 | −68.03905 |  | 0.0000 |
| VASP | r2scan+rvv10 (spin) | 600 | Cr1Pt1 | 14.744 | 70 | −68.02793 | −0.010 | 0.0000 |
| VASP | r2scan+rvv10 (spin) | 500 | Cr2Pt2 | 14.744 | 80 | −136.44223 |  | 0.0000 |
| VASP | r2scan+rvv10 (spin) | 500 | Cr1Pt1 | 14.744 | 144 | −68.00344 |  | 0.0000 |
| VASP | r2scan+rvv10 (spin) | 500 | Cr1Pt1 | 14.744 | 135 | −68.01244 |  | 0.0000 |
| VASP | r2scan+rvv10 (spin) | 500 | Cr2Pt2 | 14.744 | 75 | −135.70122 |  | 0.0000 |
| VASP | r2scan+rvv10 (spin) | 500 | Cr2Pt2 | 14.744 | 75 | −135.96272 |  | 0.0000 |
| VASP | r2scan+rvv10 (spin) | 500 | Cr1Pt1 | 14.744 | 150 | −68.01443 |  | 0.0000 |
| VASP | r2scan+rvv10 (spin) | 500 | Cr2Pt2 | 14.744 | 128 | −136.28362 |  | 0.0000 |
| VASP | r2scan+rvv10 (spin) | 500 | Cr2Pt2 | 14.744 | 132 | −135.83018 |  | 0.0000 |
| VASP | r2scan+rvv10 (spin) | 500 | Cr1Pt1 | 14.744 | 144 | −68.01259 |  | 0.0000 |
| VASP | r2scan+rvv10 (spin) | 600 | Cr2Pt2 | 14.168 | 24 | −136.97284 | −0.022 | 0.0000 |
| VASP | r2scan+rvv10 (spin) | 600 | Cr2Pt2 | 14.197 | 24 | −136.94095 | −0.043 | 0.0000 |
| VASP | r2scan+rvv10 (spin) | 600 | Cr2Pt2 | 14.197 | 189 | −136.96691 | −0.783 | 0.0000 |
| VASP | r2scan+rvv10 (spin) | 500 | Cr1Pt1 | 14.829 | 135 | −68.01520 |  | 0.0000 |
| VASP | r2scan+rvv10 (spin) | 500 | Cr2Pt2 | 14.829 | 80 | −136.50746 |  | 0.0000 |
| VASP | r2scan+rvv10 (spin) | 500 | Cr1Pt1 | 14.829 | 144 | −68.00589 |  | 0.0000 |
| VASP | r2scan+rvv10 (spin) | 600 | Cr2Pt2 | 14.143 | 24 | −136.93989 | 0.033 | 0.0000 |
| VASP | r2scan+rvv10 (spin) | 600 | Cr2Pt2 | 14.199 | 24 | −136.94094 | −0.092 | 0.0000 |
| VASP | r2scan+rvv10 (spin) | 500 | Cr1Pt1 | 14.197 | 144 | −67.86779 |  | 0.0000 |
| VASP | r2scan+rvv10 (spin) | 500 | Cr2Pt2 | 14.197 | 80 | −136.91727 |  | 0.0000 |
| VASP | r2scan+rvv10 (spin) | 500 | Cr2Pt2 | 14.197 | 84 | −135.94355 |  | 0.0000 |
| VASP | r2scan+rvv10 (spin) | 500 | Cr1Pt1 | 14.197 | 147 | −67.87003 |  | 0.0000 |
| VASP | r2scan+rvv10 (spin) | 500 | Cr2Pt2 | 14.197 | 84 | −136.33521 |  | 0.0000 |
| VASP | r2scan+rvv10 (spin) | 500 | Cr1Pt1 | 14.197 | 165 | −67.87026 |  | 0.0000 |
| VASP | r2scan+rvv10 (spin) | 500 | Li1F1 | 8.176 | 20 | −13.27824 |  | 0.0000 |
| VASP | r2scan+rvv10 | 600 | Li1F1 | 7.865 | 16 | −13.28396 | 0.098 | 0.0000 |
| VASP | r2scan+rvv10 | 600 | Li1F1 | 7.865 | 56 | −13.28395 | −0.220 | 0.0000 |
| VASP | r2scan+rvv10 (spin) | 500 | Li8Be4F16 | 9.046 | 10 | −188.77585 |  | 0.0880 |
| VASP | r2scan+rvv10 | 600 | Li8Be4F16 | 8.899 | 8 | −188.75590 | 0.006 | 0.0231 |
| VASP | r2scan+rvv10 | 600 | Li8Be4F16 | 8.899 | 24 | −188.75583 | −0.172 | 0.0231 |
